# Phonons of NaGaBr4 in DFT: Na8Li7Ga7Cu8Br30

Calculated with VASP (r²SCAN+rVV10) and phonopy.

## The displacements

| Run | Atom | Displacement (Å) | Energy above the undisplaced cell (meV) | Restoring force over displacement (eV/Å²) | Electronic steps |
| --- | --- | --- | --- | --- | --- |
| 1 | Na 1 | 0.0148 0.0134 −0.0000 | 0.36 | 2.151 | 20 |
| 2 | Na 1 | −0.0148 0.0134 0.0000 | 0.50 | 2.140 | 23 |
| 3 | Na 1 | −0.0007 0.0000 0.0200 | 0.34 | 1.172 | 22 |
| 4 | Ga 9 | 0.0148 0.0134 −0.0000 | 2.15 | 11.221 | 20 |
| 5 | Ga 9 | −0.0148 0.0134 0.0000 | 2.44 | 12.044 | 21 |
| 6 | Ga 9 | −0.0007 0.0000 0.0200 | 2.86 | 13.685 | 20 |
| 7 | Br 17 | 0.0148 0.0134 −0.0000 | 1.04 | 3.837 | 17 |
| 8 | Br 17 | −0.0148 0.0134 0.0000 | 0.33 | 1.463 | 21 |
| 9 | Br 17 | −0.0007 0.0000 0.0200 | 2.13 | 9.691 | 20 |
| 10 | Br 19 | 0.0148 0.0134 −0.0000 | 1.40 | 6.989 | 19 |
| 11 | Br 19 | −0.0148 0.0134 0.0000 | 0.92 | 3.640 | 17 |
| 12 | Br 19 | −0.0007 0.0000 0.0200 | 0.41 | 1.993 | 21 |
| 13 | Br 27 | 0.0148 0.0134 −0.0000 | 0.48 | 2.445 | 19 |
| 14 | Br 27 | −0.0148 0.0134 0.0000 | 1.38 | 7.735 | 17 |
| 15 | Br 27 | −0.0007 0.0000 0.0200 | 0.81 | 3.510 | 19 |
| 16 | Br 33 | 0.0148 0.0134 −0.0000 | 1.13 | 5.050 | 21 |
| 17 | Br 33 | −0.0148 0.0134 0.0000 | 1.33 | 5.345 | 21 |
| 18 | Br 33 | −0.0007 0.0000 0.0200 | 0.90 | 4.502 | 20 |
| 19 | Na 1 | −0.0148 −0.0134 0.0000 | 0.46 | 1.398 | 21 |
| 20 | Na 1 | 0.0148 −0.0134 −0.0000 | 0.56 | 1.778 | 21 |
| 21 | Na 1 | 0.0007 0.0000 −0.0200 | 0.50 | 2.451 | 21 |
| 22 | Ga 9 | −0.0148 −0.0134 0.0000 | 2.38 | 10.743 | 17 |
| 23 | Ga 9 | 0.0148 −0.0134 −0.0000 | 2.55 | 12.354 | 20 |
| 24 | Ga 9 | 0.0007 0.0000 −0.0200 | 2.63 | 13.612 | 21 |
| 25 | Br 17 | −0.0148 −0.0134 0.0000 | 0.65 | 3.857 | 21 |
| 26 | Br 17 | 0.0148 −0.0134 −0.0000 | 0.41 | 1.422 | 20 |
| 27 | Br 17 | 0.0007 0.0000 −0.0200 | 1.76 | 9.041 | 19 |
| 28 | Br 19 | −0.0148 −0.0134 0.0000 | 1.62 | 7.414 | 17 |
| 29 | Br 19 | 0.0148 −0.0134 −0.0000 | 0.69 | 3.680 | 19 |
| 30 | Br 19 | 0.0007 0.0000 −0.0200 | 0.53 | 1.937 | 17 |
| 31 | Br 27 | −0.0148 −0.0134 0.0000 | 0.62 | 2.337 | 17 |
| 32 | Br 27 | 0.0148 −0.0134 −0.0000 | 1.75 | 7.275 | 17 |
| 33 | Br 27 | 0.0007 0.0000 −0.0200 | 0.73 | 3.536 | 16 |
| 34 | Br 33 | −0.0148 −0.0134 0.0000 | 1.04 | 5.066 | 17 |
| 35 | Br 33 | 0.0148 −0.0134 −0.0000 | 0.93 | 5.186 | 21 |
| 36 | Br 33 | 0.0007 0.0000 −0.0200 | 1.06 | 4.554 | 19 |

## The run that the report quotes

```
DAV:  14    -0.592176089753E+03    0.10490E-03   -0.33844E-06   408   0.836E-03    0.821E-02
DAV:  15    -0.592176000931E+03    0.88822E-04   -0.22161E-06   392   0.629E-03    0.259E-02
DAV:  16    -0.592175979520E+03    0.21411E-04   -0.87804E-07   368   0.416E-03    0.109E-02
DAV:  17    -0.592175963500E+03    0.16020E-04   -0.45824E-07   368   0.448E-03    0.243E-03
DAV:  18    -0.592175957562E+03    0.59379E-05   -0.33347E-07   344   0.239E-03    0.200E-03
DAV:  19    -0.592175955997E+03    0.15656E-05   -0.24497E-07   344   0.227E-03    0.259E-03
DAV:  20    -0.592175956321E+03   -0.32397E-06   -0.17981E-07   344   0.165E-03
   1 F= -.59217596E+03 E0= -.59217596E+03  d E =-.590657E-15
```

```
  FREE ENERGIE OF THE ION-ELECTRON SYSTEM (eV)
  ---------------------------------------------------
  free  energy   TOTEN  =      -592.17595632 eV

  energy  without entropy=     -592.17595632  energy(sigma->0) =     -592.17595632
 POSITION                                       TOTAL-FORCE (eV/Angst)
 -----------------------------------------------------------------------------------
      6.15185      6.90507      8.80198         0.001169      0.010213     -0.002212
     -1.51240      6.90507      8.82037         0.006294     -0.000474      0.005433
     -6.61640      7.02229      5.13417         0.002749     -0.006264     -0.002371
      1.04785      7.02229      5.11579        -0.002865     -0.003947     -0.002186
      0.81558      3.42323     12.08386        -0.004343      0.000182      0.002454
      0.81558     10.38691     12.08386        -0.003529      0.000177      0.002721
     -1.28012     10.50412      1.85229         0.003395     -0.002123      0.004193
     -1.28012      3.54045      1.85229         0.004010      0.000317     -0.000612
     -2.41938      8.33878      5.62196        -0.007715     -0.005607     -0.280121
      5.24554      8.33878      5.58359         0.003821      0.009413     -0.010628
     -2.65098      9.07041     12.57005         0.001497     -0.005100      0.002833
     -2.65098      2.10674     12.57005         0.001574     -0.004220     -0.002457
      2.18644      4.85694      1.36610        -0.000723      0.003446      0.009128
      2.18644     11.82062      1.36610        -0.001922      0.004509      0.009113
      1.95416      5.58858      8.33418        -0.007292     -0.008811      0.005010
     -5.71009      5.58858      8.35257        -0.003882     -0.010609      0.000903
      2.01222      5.80042     13.19961        -0.007476     -0.003810     -0.007537
     -5.65203      5.80042     13.21800        -0.007376     -0.004063     -0.007392
     -1.94677     11.30860     12.88437         0.005199     -0.001726      0.000577
     -1.94677      4.34492     12.88437         0.005137     -0.001735      0.001353
      5.94976      6.10059      5.89790         0.005926      0.001147      0.002975
     -1.71449      6.10059      5.91629         0.007733     -0.012025      0.017580
      1.48222      2.61875      1.05179        -0.005308      0.001734     -0.003393
      1.48222      9.58243      1.05179        -0.005170      0.001578     -0.003544
     -6.41431      7.82676      8.03825        -0.004647     -0.000866     -0.001128
      1.24994      7.82676      8.01986        -0.006449     -0.000387     -0.001741
     -0.83763      7.98032     11.49665        -0.005272      0.010308     -0.003350
     -0.83763      1.01664     11.49665        -0.005495      0.010608     -0.001081
     -0.60536      9.42888      4.52857        -0.050440     -0.041229      0.036776
     -0.60536      2.46520      4.52857        -0.007219     -0.011314      0.001234
      0.37308      5.94704      2.43951         0.005877     -0.011216     -0.000517
      0.37308     12.91072      2.43951         0.006171     -0.011450     -0.001637
      3.82322      5.43952      9.69826         0.003626     -0.010693      0.003910
     -3.84103      5.43952      9.71664         0.003460     -0.008189      0.004154
     -4.52004      8.92136     11.20598        -0.003146     -0.009863     -0.007045
      3.14421      8.92136     11.18759        -0.002724     -0.009739     -0.005321
     -4.28777      8.48783      4.23790         0.071052      0.000662      0.064205
      3.37648      8.48783      4.21951        -0.001138      0.009427     -0.002567
      4.05550      5.00599      2.73018         0.000738      0.010329      0.002520
     -3.60875      5.00599      2.74857         0.001939      0.009366      0.002795
     -2.70904      9.28226      7.70462        -0.015486      0.065342      0.159198
     -2.70904      2.31858      7.70462         0.007377     -0.004302      0.007091
     -2.47677      8.12693      0.73654         0.007437      0.005571      0.001329
      5.18748      8.12693      0.71816         0.007404      0.004493      0.003959
      2.24450      4.64509      6.23154        -0.006692      0.003348     -0.003670
      2.24450     11.60877      6.23154        -0.007479      0.005333     -0.001633
      0.14081      4.49848      9.40758         0.006052      0.011642     -0.000195
      0.14081     11.46216      9.40758         0.004151      0.010618      0.000894
 -----------------------------------------------------------------------------------
    total drift:                                0.000732     -0.000071      0.005003
```

## Frequencies at the wave vectors that the supercell holds, in THz

(0.500, 0.500, 0.000): 0.75 0.75 0.87 0.87 0.94 0.94 0.99 0.99 1.13 1.13 1.36 1.36 1.37 1.37 1.44 1.44 1.50 1.50 1.55 1.55 1.64 1.64 1.96 1.96 2.23 2.23 2.34 2.34 2.39 2.39 2.59 2.59 2.82 2.82 2.92 2.92 3.05 3.05 3.12 3.12 3.31 3.31 3.37 3.37 4.15 4.15 4.26 4.26 4.75 4.75 4.76 4.76 5.08 5.08 5.23 5.23 6.08 6.08 6.10 6.10 7.67 7.67 7.77 7.77 8.11 8.11 8.43 8.43 8.77 8.77 8.86 8.86
